# Thermoelectric transport: Si3SnHgSe9, polymorph F2

The nominal charges in Si3SnHgSe9 are Si +4, Sn +4, Hg +2 and Se -2.

Seebeck coefficient from the bands alone at 300 K, by net doping, for F2-1 with a gap of 2.32 eV, in μV/K (VASP, r²SCAN without spin–orbit coupling; BoltzTraP2; ± is the largest change with a tenth of the k-points left out)
| State | Carriers | 10¹⁸ per cm³ | 10¹⁹ | 10²⁰ | 10¹⁹, with the rate following the density of states |
| --- | --- | --- | --- | --- | --- |
| F2-1 | holes | +567 | +370 ± 3 | +182 | +312 |
| F2-1 | electrons | −512 | −319 ± 1 | −143 | −209 |

No power factor or zT
Neither is given for holes and electrons, since their scattering wasn't calculated.
